# A search for spin spirals for F1-1: LiCrGaCuCl6

Its self-consistent runs, the preliminary ones and those for corrections included. Energies and band edges depend on the cutoff and k-points, and different programs and functionals share no zero. A gap that is reported also takes in k-points off these meshes
| Program | Functional | Cutoff (eV) | Cell | Å³/atom | k-points | Energy (eV) | Band edges on its mesh (eV) | Pressure (GPa) | Largest force (eV/Å) |
| --- | --- | --- | --- | --- | --- | --- | --- | --- | --- |
| Our DFT code | r2scan+rvv10 (spin) | 500 | Li2Cu2Ga2Cr2Cl12 | 22.393 | 50 | −41032.90761 | 4.9098 5.9818 | −0.098 | 0.0447 |
| Our DFT code | r2scan+rvv10 (spin) | 500 | Li4Cu4Ga4Cr4Cl24 | 22.393 | 26 | −82065.77646 | 4.9119 6.0076 | −0.053 | 0.0743 |
| Our DFT code | r2scan+rvv10 (spin) | 500 | Li4Cu4Ga4Cr4Cl24 | 22.393 | 26 | −82065.79330 | 4.9094 5.9894 | −0.069 | 0.0644 |
| Our DFT code | r2scan+rvv10 (spin) | 500 | Li4Cu4Ga4Cr4Cl24 | 22.393 | 26 | −82065.77399 | 4.9099 5.9965 | −0.047 | 0.0674 |
| Our DFT code | r2scan+rvv10 (spin) | 500 | Li4Cu4Ga4Cr4Cl24 | 22.393 | 26 | −82065.79902 | 4.8912 5.9891 | −0.077 | 0.0770 |
| Our DFT code | r2scan+rvv10 (spin) | 500 | Li4Cu4Ga4Cr4Cl24 | 22.393 | 26 | −82065.79338 | 4.9089 6.0013 | −0.071 | 0.0757 |
| Our DFT code | r2scan+rvv10 (spin) | 500 | Li4Cu4Ga4Cr4Cl24 | 22.393 | 26 | −82065.78553 | 4.9453 5.9824 | −0.061 | 0.0665 |
| Our DFT code | r2scan+rvv10 (spin) | 500 | Li4Cu4Ga4Cr4Cl24 | 22.393 | 26 | −82065.78635 | 4.9316 5.9895 | −0.061 | 0.0675 |
| Our DFT code | r2scan+rvv10 (spin) | 500 | Li4Cu4Ga4Cr4Cl24 | 22.393 | 26 | −82065.77974 | 4.8984 6.0214 | −0.053 | 0.0763 |
| Our DFT code | r2scan+rvv10 (spin) | 500 | Li4Cu4Ga4Cr4Cl24 | 22.393 | 26 | −82065.78623 | 4.9370 6.0102 | −0.061 | 0.0764 |
| Our DFT code | r2scan+rvv10 (spin) | 500 | Li4Cu4Ga4Cr4Cl24 | 22.393 | 26 | −82065.77643 | 4.9120 6.0102 | −0.053 | 0.0743 |
| Our DFT code | r2scan+rvv10 (spin) | 500 | Li2Cu2Ga2Cr2Cl12 | 22.393 | 50 | −41032.87861 | 4.9894 5.9866 | −0.023 | 0.0447 |
| Our DFT code | r2scan+rvv10 (spin) | 500 | Li4Cu4Ga4Cr4Cl24 | 22.393 | 26 | −82065.75721 | 4.9894 5.9865 | −0.023 | 0.0447 |
| Our DFT code | r2scan+rvv10 (spin) | 500 | Li4Cu4Ga4Cr4Cl24 | 22.393 | 26 | −82065.75720 | 4.9894 5.9865 | −0.023 | 0.0447 |
| Our DFT code | r2scan+rvv10 (spin) | 500 | Li4Cu4Ga4Cr4Cl24 | 22.393 | 26 | −82065.75718 | 4.9894 5.9865 | −0.023 | 0.0447 |
| Our DFT code | r2scan+rvv10 (spin) | 500 | Li4Cu4Ga4Cr4Cl24 | 22.393 | 26 | −82065.75718 | 4.9894 5.9868 | −0.023 | 0.0447 |
| Our DFT code | r2scan+rvv10 (spin) | 500 | Li4Cu4Ga4Cr4Cl24 | 22.393 | 26 | −82065.75720 | 4.9894 5.9845 | −0.023 | 0.0447 |
